# A shear to the peak of the stress for S1: TiRe6Si2O18

Its self-consistent runs, the preliminary ones and those for corrections included. Energies and band edges depend on the cutoff and k-points, and different programs and functionals share no zero. A gap that is reported also takes in k-points off these meshes
| Program | Functional | Cutoff (eV) | Cell | Å³/atom | k-points | Energy (eV) | Band edges on its mesh (eV) | Pressure (GPa) | Largest force (eV/Å) |
| --- | --- | --- | --- | --- | --- | --- | --- | --- | --- |
| Our DFT code | r2scan+rvv10 | 500 | Ti1Re6Si2O18 | 9.506 | 18 | −79287.93442 | 14.3819 14.5700 | −0.002 | 0.0096 |
| Our DFT code | r2scan+rvv10 | 500 | Ti1Re6Si2O18 | 9.506 | 35 | −79287.93471 | 14.3817 14.5703 | −0.003 | 0.0083 |
| Our DFT code | r2scan+rvv10 | 500 | Ti1Re6Si2O18 | 9.506 | 25 | −79287.93476 | 14.3625 14.5845 | −0.003 | 0.0084 |
| Our DFT code | r2scan+rvv10 | 500 | Ti1Re6Si2O18 | 9.506 | 46 | −79287.90420 | 14.3823 14.5645 | 0.038 | 0.0016 |
| Our DFT code | r2scan+rvv10 | 500 | Ti1Re6Si2O18 | 9.601 | 46 | −79287.86995 | 14.2030 14.3650 | −3.092 | 0.0009 |
| Our DFT code | r2scan+rvv10 | 500 | Ti1Re6Si2O18 | 9.601 | 74 | −79287.85407 | 14.2043 14.3504 | −3.087 | 0.0012 |
| Our DFT code | r2scan+rvv10 | 500 | Ti1Re6Si2O18 | 9.601 | 46 | −79287.86618 | 14.1471 14.3309 | −3.048 | 0.0002 |
| Our DFT code | r2scan+rvv10 | 500 | Ti1Re6Si2O18 | 9.507 | 46 | −79287.90533 | 14.3789 14.5684 | 0.002 | 0.0006 |
| Our DFT code | r2scan+rvv10 | 500 | Ti1Re6Si2O18 | 9.510 | 46 | −79287.47151 | 14.3831 14.5749 | 0.601 | 0.0004 |
| Our DFT code | r2scan+rvv10 | 500 | Ti1Re6Si2O18 | 9.529 | 46 | −79287.47288 | 14.3349 14.5254 | −0.012 | 0.0010 |
| Our DFT code | r2scan+rvv10 | 500 | Ti1Re6Si2O18 | 9.557 | 46 | −79286.19620 | 14.3137 14.5006 | 1.347 | 0.0067 |
| Our DFT code | r2scan+rvv10 | 500 | Ti1Re6Si2O18 | 9.598 | 46 | −79286.20163 | 14.2044 14.3786 | 0.041 | 0.0030 |
| Our DFT code | r2scan+rvv10 | 500 | Ti1Re6Si2O18 | 9.666 | 46 | −79285.89182 | 13.9166 14.2731 | −1.446 | 0.0037 |
| Our DFT code | r2scan+rvv10 | 500 | Ti1Re6Si2O18 | 9.632 | 74 | −79286.15642 | 14.0081 14.5756 | −1.304 | 0.0062 |
| Our DFT code | r2scan+rvv10 | 500 | Ti1Re6Si2O18 | 9.590 | 74 | −79286.16331 | 14.1097 14.6931 | −0.044 | 0.0026 |
| Our DFT code | r2scan+rvv10 | 500 | Ti1Re6Si2O18 | 9.588 | 74 | −79286.16410 | 14.1095 14.6930 | −0.003 | 0.0065 |
| Our DFT code | r2scan+rvv10 | 500 | Ti1Re6Si2O18 | 9.563 | 46 | −79286.92077 | 14.2618 14.4464 | −0.196 | 0.0051 |
| Our DFT code | r2scan+rvv10 | 500 | Ti1Re6Si2O18 | 9.557 | 46 | −79286.92181 | 14.2782 14.4639 | 0.003 | 0.0090 |
| Our DFT code | r2scan+rvv10 | 500 | Ti1Re6Si2O18 | 9.632 | 46 | −79285.39928 | 14.1699 14.3322 | 0.762 | 0.0055 |
| Our DFT code | r2scan+rvv10 | 500 | Ti1Re6Si2O18 | 9.657 | 46 | −79285.39601 | 14.1097 14.2580 | −0.014 | 0.0094 |
| Our DFT code | r2scan+rvv10 | 500 | Ti1Re6Si2O18 | 9.657 | 46 | −79285.39187 | 14.1081 14.2518 | −0.036 | 0.0072 |
| Our DFT code | r2scan+rvv10 | 500 | Ti1Re6Si2O18 | 9.578 | 46 | −79286.57920 | 14.2387 14.4198 | −0.035 | 0.0063 |
| Our DFT code | r2scan+rvv10 | 500 | Ti1Re6Si2O18 | 9.628 | 46 | −79285.79162 | 14.1513 14.3083 | −0.091 | 0.0049 |
| Our DFT code | r2scan+rvv10 | 500 | Ti1Re6Si2O18 | 9.624 | 46 | −79285.79607 | 14.1583 14.3197 | 0.026 | 0.0043 |
